# The filling of voids for S1: CaNi5Sn3

Its self-consistent runs, the preliminary ones and those for corrections included. Energies and band edges depend on the cutoff and k-points, and different programs and functionals share no zero
| Program | Functional | Cutoff (eV) | Cell | Å³/atom | k-points | Energy (eV) | Pressure (GPa) | Largest force (eV/Å) |
| --- | --- | --- | --- | --- | --- | --- | --- | --- |
| VASP | r2scan+rvv10 (spin) | 500 | Ca2Ni10Sn6 | 16.226 | 6 | −297.90998 |  | 0.0476 |
| VASP | r2scan+rvv10 | 600 | Ca2Ni10Sn6 | 16.232 | 9 | −298.35238 | −0.104 | 0.0010 |
| VASP | r2scan+rvv10 (spin) | 500 | Ca2Ni10Sn6H6 | 12.986 | 6 | −317.81204 |  | 0.1616 |
| VASP | r2scan+rvv10 | 600 | Ca2Ni10Sn6H6 | 13.072 | 11 | −318.13830 | −0.118 | 0.0062 |
| VASP | r2scan+rvv10 (spin) | 500 | Ca2Ni10Sn6H3 | 14.351 | 6 | −307.95432 |  | 0.0984 |
| VASP | r2scan+rvv10 | 600 | Ca2Ni10Sn6H3 | 14.399 | 11 | −308.26202 | 0.018 | 0.0203 |
| VASP | r2scan+rvv10 (spin) | 500 | Ca2Ni10Sn6H6 | 13.072 | 6 | −317.83865 |  | 0.0485 |
| VASP | r2scan+rvv10 | 600 | Ca2Ni10Sn6H6 | 13.056 | 16 | −318.20644 | 0.017 | 0.0130 |
| VASP | r2scan+rvv10 (spin) | 500 | Ca2Ni10Sn6H6 | 13.056 | 23 | −317.89115 |  | 0.0311 |
| VASP | r2scan+rvv10 | 500 | Ca2Ni10Sn6H6 | 13.056 | 23 | −317.89115 |  | 0.0278 |
| VASP | r2scan+rvv10 | 600 | Ca2Ni10Sn6H6 | 13.056 | 33 | −318.21530 | 0.050 | 0.0163 |
| VASP | r2scan+rvv10 (spin) | 500 | Ni12Sn8 | 14.870 | 10 | −347.39675 |  | 0.0632 |
| VASP | r2scan+rvv10 (spin) | 600 | Ni12Sn8 | 14.697 | 10 | −347.74503 | −0.058 | 0.0074 |
| VASP | r2scan+rvv10 | 500 | Ni12Sn8 | 14.697 | 24 | −347.37203 |  | 0.0500 |
| VASP | r2scan+rvv10 (spin) | 500 | Ni12Sn8 | 14.697 | 24 | −347.37202 |  | 0.0490 |
| VASP | r2scan+rvv10 (spin) | 500 | Ni12Sn8 | 14.697 | 24 | −347.37202 |  | 0.0489 |
| VASP | r2scan+rvv10 (spin) | 600 | Ni12Sn8 | 14.697 | 40 | −347.75356 | −0.021 | 0.0400 |
| VASP | r2scan+rvv10 (spin) | 600 | Ni12Sn8 | 14.697 | 40 | −347.75356 | −0.040 | 0.0398 |
| VASP | r2scan+rvv10 (spin) | 500 | Ca2H6Ni1 | 9.219 | 12 | −61.17400 |  | 0.0508 |
| VASP | r2scan+rvv10 | 600 | Ca2H6Ni1 | 8.963 | 18 | −61.34408 | 0.074 | 0.0052 |
| VASP | r2scan+rvv10 | 600 | Ca2H6Ni1 | 8.963 | 60 | −61.33289 | −0.587 | 0.0484 |
| VASP | r2scan+rvv10 (spin) | 500 | Ni2Sn2 | 16.975 | 15 | −74.25173 |  | 0.0000 |
| VASP | r2scan+rvv10 | 600 | Ni2Sn2 | 16.828 | 21 | −74.31534 | −0.023 | 0.0000 |
| VASP | r2scan+rvv10 (spin) | 500 | Ni2Sn2 | 16.828 | 40 | −74.24742 |  | 0.0000 |
| VASP | r2scan+rvv10 | 500 | Ni2Sn2 | 16.828 | 40 | −74.24741 |  | 0.0000 |
| VASP | r2scan+rvv10 | 600 | Ni2Sn2 | 16.828 | 144 | −74.30464 | 0.026 | 0.0000 |
| VASP | r2scan+rvv10 (spin) | 500 | Ca1Ni1H3 | 8.754 | 10 | −36.81579 |  | 0.0000 |
| VASP | r2scan+rvv10 (spin) | 600 | Ca1Ni1H3 | 8.498 | 19 | −36.96074 | −0.015 | 0.0000 |
| VASP | r2scan+rvv10 (spin) | 600 | Ca1Ni1H3 | 8.495 | 19 | −36.96063 | 0.072 | 0.0000 |
| VASP | r2scan+rvv10 | 500 | Ca1Ni1H3 | 8.498 | 35 | −36.90822 |  | 0.0000 |
| VASP | r2scan+rvv10 (spin) | 500 | Ca1Ni1H3 | 8.498 | 35 | −36.90908 |  | 0.0000 |
| VASP | r2scan+rvv10 (spin) | 500 | Ca1Ni1H3 | 8.498 | 35 | −36.90909 |  | 0.0000 |
| VASP | r2scan+rvv10 (spin) | 500 | Ca2Ni2H6 | 8.498 | 20 | −73.88464 |  | 0.0000 |
| VASP | r2scan+rvv10 (spin) | 500 | Ca1Ni1H3 | 8.498 | 40 | −36.94064 |  | 0.0000 |
| VASP | r2scan+rvv10 (spin) | 500 | Ca1Ni1H3 | 8.498 | 40 | −36.94065 |  | 0.0000 |
| VASP | r2scan+rvv10 (spin) | 500 | Ca2Ni2H6 | 8.498 | 56 | −73.86646 |  | 0.0000 |
| VASP | r2scan+rvv10 (spin) | 500 | Ca1Ni1H3 | 8.498 | 44 | −36.93336 |  | 0.0000 |
| VASP | r2scan+rvv10 (spin) | 500 | Ca1Ni1H3 | 8.498 | 44 | −36.93335 |  | 0.0000 |
| VASP | r2scan+rvv10 (spin) | 600 | Ca1Ni1H3 | 8.498 | 55 | −36.98199 | −0.206 | 0.0000 |
| VASP | r2scan+rvv10 (spin) | 600 | Ca1Ni1H3 | 8.498 | 55 | −36.98199 | 0.007 | 0.0000 |
| VASP | r2scan+rvv10 | 600 | Ca2Ni10Sn6H6 | 13.056 | 33 | −318.21530 | 0.110 | 0.0167 |
